# More states and competing phases in DFT: CsAlSnAs2

DFT here is VASP in r²SCAN+rVV10.

S90, as DFT relaxed it:
P21/c; a 8.722, b 10.442, c 7.624, α 90.0, β 114.9, γ 90.0
Cs 4e 0.440 0.604 0.736
Al 4e 0.942 0.999 0.283
Sn 4e 0.962 0.698 0.383
As 4e 0.809 0.112 0.468
As 4e 0.763 0.828 0.067
Cs has 6 As at 3.62–3.73 Å; Al has 3 As at 2.47–2.49 Å; Sn has 3 As at 2.66–2.70 Å.

The relaxation of S90 on the coarser k-mesh, printed by the script:
step   energy/eV  volume/Å³  force/(eV/Å)  pressure/GPa  cycles
   1  -354.12271    619.894        0.1142         0.658      12
   2  -354.13359    632.369        0.1172          0.12      12
   3   -354.1467    630.542        0.0362        -0.051      11
   4  -354.14983    629.606        0.0117         0.055      11

VASP's OSZICAR for S90, on the final 4×3×3 k-mesh:
       N       E                     dE             d eps       ncg     rms          rms(c)
DAV:   1    -0.354164239536E+03   -0.35416E+03   -0.70907E+00  6192   0.165E+01    0.498E+00
DAV:   2    -0.354131367799E+03    0.32872E-01   -0.36692E-01  7152   0.613E+00    0.320E+00
DAV:   3    -0.354144114336E+03   -0.12747E-01   -0.17998E-01  6704   0.211E+00    0.702E-01
DAV:   4    -0.354142628355E+03    0.14860E-02   -0.32523E-02  7016   0.131E+00    0.602E-01
DAV:   5    -0.354143029281E+03   -0.40093E-03   -0.47826E-03  7816   0.369E-01    0.402E-01
DAV:   6    -0.354143003648E+03    0.25633E-04   -0.11503E-03  6888   0.279E-01    0.883E-02
DAV:   7    -0.354142940828E+03    0.62819E-04   -0.20584E-04  6296   0.992E-02    0.303E-02
DAV:   8    -0.354142945349E+03   -0.45210E-05   -0.40299E-05  4408   0.594E-02
   1 F= -.35414295E+03 E0= -.35414295E+03  d E =-.670921E-14

S2, as DFT relaxed it:
P1; a 8.132, b 9.897, c 16.002, α 76.1, β 82.7, γ 78.1
Cs 0.248 0.000 0.004
Cs 0.032 0.141 0.728
Cs 0.471 0.851 0.274
Cs 0.000 0.500 0.499
Cs 0.752 0.999 0.001
Cs 0.531 0.143 0.729
Cs 0.970 0.855 0.273
Cs 0.502 0.499 0.499
Al 0.327 0.569 0.133
Al 0.392 0.889 0.546
Al 0.098 0.333 0.280
Al 0.175 0.429 0.869
Al 0.823 0.569 0.133
Al 0.891 0.889 0.546
Al 0.610 0.108 0.456
Al 0.675 0.428 0.870
Sn 0.102 0.673 0.921
Sn 0.399 0.325 0.081
Sn 0.401 0.695 0.701
Sn 0.110 0.131 0.433
Sn 0.602 0.673 0.921
Sn 0.899 0.325 0.081
Sn 0.900 0.694 0.701
Sn 0.600 0.302 0.300
As 0.162 0.182 0.172
As 0.053 0.706 0.083
As 0.332 0.149 0.540
As 0.194 0.512 0.711
As 0.447 0.290 0.920
As 0.303 0.482 0.291
As 0.173 0.844 0.465
As 0.336 0.821 0.835
As 0.665 0.175 0.167
As 0.553 0.709 0.082
As 0.825 0.149 0.540
As 0.694 0.511 0.712
As 0.948 0.290 0.919
As 0.813 0.482 0.291
As 0.672 0.848 0.464
As 0.836 0.820 0.835
Cs has 6 to 8 As at 3.45–4.09 Å; Al has 3 As at 2.46–2.50 Å; Sn has 3 As at 2.66–2.71 Å.

The relaxation of S2 on the coarser k-mesh, printed by the script:
step   energy/eV  volume/Å³  force/(eV/Å)  pressure/GPa  cycles
   1  -708.28382   1194.634        0.1523         0.722      12
   2  -708.32233   1218.677        0.1458         0.001       9
   3  -708.35608   1214.869        0.0358         0.043      10
   4  -708.35524   1216.733        0.0486         0.043      11
   5  -708.35648   1219.114        0.0105        -0.064      13

VASP's OSZICAR for S2, on the final 3×3×2 k-mesh:
       N       E                     dE             d eps       ncg     rms          rms(c)
DAV:   1    -0.708623821917E+03   -0.70862E+03   -0.12917E+01  8264   0.181E+01    0.779E+00
DAV:   2    -0.708614350781E+03    0.94711E-02   -0.98342E-01  9376   0.769E+00    0.446E+00
DAV:   3    -0.708624185261E+03   -0.98345E-02   -0.22412E-01 10032   0.294E+00    0.277E+00
DAV:   4    -0.708636317411E+03   -0.12132E-01   -0.55418E-02  9832   0.124E+00    0.653E-01
DAV:   5    -0.708636471200E+03   -0.15379E-03   -0.53355E-03  9808   0.578E-01    0.311E-01
DAV:   6    -0.708636468813E+03    0.23871E-05   -0.21639E-03  9720   0.243E-01    0.586E-02
DAV:   7    -0.708636415582E+03    0.53231E-04   -0.25840E-04  8496   0.144E-01    0.447E-02
DAV:   8    -0.708636400643E+03    0.14940E-04   -0.14821E-04  6640   0.636E-02    0.194E-02
DAV:   9    -0.708636399762E+03    0.88131E-06   -0.92469E-06  4056   0.443E-02
   1 F= -.70863640E+03 E0= -.70863640E+03  d E =-.405817E-14

S14, as DFT relaxed it:
P21/m; a 11.078, b 4.086, c 13.607, α 90.0, β 93.6, γ 90.0
Cs 2e 0.566 0.250 0.145
Cs 2e 0.153 0.250 0.595
Al 2e 0.457 0.750 0.421
Al 2e 0.812 0.750 0.961
Sn 2e 0.991 0.250 0.144
Sn 2e 0.254 0.750 0.292
As 2e 0.838 0.750 0.142
As 2e 0.581 0.250 0.401
As 2e 0.103 0.250 0.323
As 2e 0.297 0.750 0.099
Cs has 6 As at 3.49–3.74 Å; Al has 3 As at 2.47–2.49 Å; Sn has 3 As at 2.66–2.69 Å.

The relaxation of S14 on the coarser k-mesh, printed by the script:
step   energy/eV  volume/Å³  force/(eV/Å)  pressure/GPa  cycles
   1  -354.06176    604.086        0.1072         0.695      12
   2   -354.0821    616.242        0.1091         0.012       9
   3  -354.09675    614.657        0.0161        -0.007      10

VASP's OSZICAR for S14, on the final 6×2×2 k-mesh:
       N       E                     dE             d eps       ncg     rms          rms(c)
DAV:   1    -0.354259014478E+03   -0.35426E+03   -0.70397E+00  7048   0.164E+01    0.527E+00
DAV:   2    -0.354235926904E+03    0.23088E-01   -0.35968E-01  8064   0.723E+00    0.340E+00
DAV:   3    -0.354249117268E+03   -0.13190E-01   -0.19581E-01  7720   0.287E+00    0.761E-01
DAV:   4    -0.354246028270E+03    0.30890E-02   -0.36360E-02  8104   0.171E+00    0.707E-01
DAV:   5    -0.354246485138E+03   -0.45687E-03   -0.58752E-03  8864   0.699E-01    0.352E-01
DAV:   6    -0.354246510887E+03   -0.25749E-04   -0.70976E-04  7856   0.240E-01    0.123E-01
DAV:   7    -0.354246452304E+03    0.58582E-04   -0.20220E-04  8064   0.122E-01    0.462E-02
DAV:   8    -0.354246467218E+03   -0.14914E-04   -0.19553E-05  4072   0.698E-02    0.206E-02
DAV:   9    -0.354246450076E+03    0.17142E-04   -0.81368E-06  3488   0.505E-02    0.232E-02
DAV:  10    -0.354246463772E+03   -0.13696E-04   -0.43824E-06  3272   0.427E-02    0.746E-03
DAV:  11    -0.354246462014E+03    0.17588E-05   -0.29448E-06  3200   0.320E-02
   1 F= -.35424646E+03 E0= -.35424646E+03  d E =-.283700E-33

Cs2SnAs2, as DFT relaxed it:
Ibam; a 7.720, b 14.706, c 6.939, α 90.0, β 90.0, γ 90.0
Cs 8j 0.660 0.353 0.000
Sn 4b 0.500 0.000 0.750
As 8j 0.676 0.099 0.000
Cs has 6 As at 3.74–4.05 Å; Sn has 4 As at 2.64 Å.

The relaxation of Cs2SnAs2 on the coarser k-mesh, printed by the script:
step   energy/eV  volume/Å³  force/(eV/Å)  pressure/GPa  cycles
   1   -216.7369    407.878        0.0257        -0.594      11
   2  -216.76087    399.773        0.0223        -0.283      11
   3  -216.76789    391.967        0.0084          0.05      11
   4   -216.7683    393.073        0.0029         0.056      11
   5  -216.76776    395.065         0.004        -0.063      11
   6  -216.76826    393.886        0.0008        -0.005       9

VASP's OSZICAR for Cs2SnAs2, on the final 4×4×3 k-mesh:
       N       E                     dE             d eps       ncg     rms          rms(c)
DAV:   1    -0.216813467939E+03   -0.21681E+03   -0.38038E+00  6284   0.168E+01    0.376E+00
DAV:   2    -0.216787469831E+03    0.25998E-01   -0.23398E-01  6908   0.448E+00    0.237E+00
DAV:   3    -0.216783962657E+03    0.35072E-02   -0.17612E-01  6860   0.274E+00    0.797E-01
DAV:   4    -0.216781030220E+03    0.29324E-02   -0.27675E-02  6548   0.110E+00    0.443E-01
DAV:   5    -0.216780817658E+03    0.21256E-03   -0.30669E-03  6572   0.405E-01    0.225E-01
DAV:   6    -0.216780666566E+03    0.15109E-03   -0.11882E-03  6572   0.274E-01    0.582E-02
DAV:   7    -0.216780641428E+03    0.25139E-04   -0.16599E-04  6044   0.853E-02    0.391E-02
DAV:   8    -0.216780639818E+03    0.16096E-05   -0.31857E-05  5508   0.632E-02    0.106E-02
DAV:   9    -0.216780626454E+03    0.13364E-04   -0.27580E-05  4892   0.364E-02    0.112E-02
DAV:  10    -0.216780627726E+03   -0.12720E-05   -0.23253E-06  2860   0.317E-02
   1 F= -.21678063E+03 E0= -.21678063E+03  d E =-.213734E-18

CsSn3As3, as DFT relaxed it:
Pnma; a 10.185, b 4.238, c 20.205, α 90.0, β 90.0, γ 90.0
Cs 4c 0.777 0.750 0.963
Sn 4c 0.679 0.750 0.655
Sn 4c 0.610 0.750 0.263
Sn 4c 0.477 0.750 0.135
As 4c 0.971 0.750 0.126
As 4c 0.888 0.750 0.582
As 4c 0.730 0.750 0.783
Cs has 7 As at 3.61–4.07 Å; Sn has 2 to 4 As at 2.59–2.75 Å.

The relaxation of CsSn3As3 on the coarser k-mesh, printed by the script:
step   energy/eV  volume/Å³  force/(eV/Å)  pressure/GPa  cycles
   1  -577.07858    928.443        0.1428        -0.447      13
   2  -577.21461    909.975        0.1414        -0.206      10
   3  -577.41663    891.077        0.1271        -0.051      13
   4  -577.54725    878.122         0.089        -0.028      13
   5  -577.60076    871.038        0.0615        -0.023      13
   6  -577.60229    872.169        0.0177        -0.012      13

VASP's OSZICAR for CsSn3As3, on the final 6×3×1 k-mesh:
       N       E                     dE             d eps       ncg     rms          rms(c)
DAV:   1    -0.578883944463E+03   -0.57888E+03   -0.18943E+01  6456   0.275E+01    0.674E+00
DAV:   2    -0.577925545120E+03    0.95840E+00   -0.29443E+00  6232   0.158E+01    0.326E+00
DAV:   3    -0.577915890533E+03    0.96546E-02   -0.16028E+00  6488   0.749E+00    0.144E+00
DAV:   4    -0.577913545358E+03    0.23452E-02   -0.14683E-01  6168   0.352E+00    0.118E+00
DAV:   5    -0.577919739802E+03   -0.61944E-02   -0.24755E-02  6888   0.108E+00    0.424E-01
DAV:   6    -0.577918026178E+03    0.17136E-02   -0.11063E-02  5968   0.103E+00    0.107E-01
DAV:   7    -0.577918057145E+03   -0.30967E-04   -0.24499E-03  6496   0.240E-01    0.926E-02
DAV:   8    -0.577917688176E+03    0.36897E-03   -0.38560E-04  5296   0.131E-01    0.397E-02
DAV:   9    -0.577917550859E+03    0.13732E-03   -0.15505E-04  4616   0.114E-01    0.105E-02
DAV:  10    -0.577917529486E+03    0.21372E-04   -0.65690E-05  3312   0.464E-02    0.839E-03
DAV:  11    -0.577917514714E+03    0.14772E-04   -0.68959E-06  2440   0.433E-02    0.427E-03
DAV:  12    -0.577917509939E+03    0.47748E-05   -0.43687E-06  2400   0.329E-02
   1 F= -.57791751E+03 E0= -.57791751E+03  d E =-.148403E-13

CsSn2As2, as DFT relaxed it:
R-3m; a 4.097, b 4.097, c 31.295, α 90.0, β 90.0, γ 120.0
Cs 3a 0.000 0.000 0.000
Sn 6c 0.000 0.000 0.206
As 6c 0.333 0.667 0.086
Cs has 6 As at 3.58 Å; Sn has 3 As at 2.70 Å.

The relaxation of CsSn2As2 on the coarser k-mesh, printed by the script:
step   energy/eV  volume/Å³  force/(eV/Å)  pressure/GPa  cycles
   1  -105.26831    152.927        0.0911        -0.285      12
   2  -105.26727    149.889        0.1016         0.474      11
   3  -105.27683     151.65        0.0084         0.013      10

VASP's OSZICAR for CsSn2As2, on the final 9×9×3 k-mesh:
       N       E                     dE             d eps       ncg     rms          rms(c)
DAV:   1    -0.105401019231E+03   -0.10540E+03   -0.19203E+00  9444   0.159E+01    0.236E+00
DAV:   2    -0.105282884708E+03    0.11813E+00   -0.37095E-01  9412   0.830E+00    0.129E+00
DAV:   3    -0.105290102383E+03   -0.72177E-02   -0.70730E-02  9488   0.207E+00    0.706E-01
DAV:   4    -0.105291826592E+03   -0.17242E-02   -0.90840E-03  9460   0.130E+00    0.244E-01
DAV:   5    -0.105291811106E+03    0.15486E-04   -0.14943E-03  9476   0.374E-01    0.587E-02
DAV:   6    -0.105291756372E+03    0.54734E-04   -0.22994E-04  8156   0.145E-01    0.305E-02
DAV:   7    -0.105291694292E+03    0.62080E-04   -0.30114E-05  6640   0.474E-02    0.952E-03
DAV:   8    -0.105291675512E+03    0.18780E-04   -0.49155E-06  5758   0.378E-02    0.344E-03
DAV:   9    -0.105291659938E+03    0.15575E-04   -0.16973E-06  4176   0.242E-02    0.240E-03
DAV:  10    -0.105291662696E+03   -0.27588E-05   -0.70042E-07  3771   0.296E-02    0.626E-04
DAV:  11    -0.105291662481E+03    0.21535E-06   -0.43613E-07  3729   0.178E-02
   1 F= -.10529166E+03 E0= -.10528545E+03  d E =-.124283E-01

Sn, as DFT relaxed it:
Fd-3m (origin choice 1); a 6.544, b 6.544, c 6.544, α 90.0, β 90.0, γ 90.0
Sn 8a 0.500 0.000 0.500
Sn has 4 neighbours at 2.83 Å.

The relaxation of Sn on the coarser k-mesh, printed by the script:
step  energy/eV  volume/Å³  force/(eV/Å)  pressure/GPa  cycles
   1  -48.57804     71.139             0        -0.654      14
   2  -48.58011     69.725             0         0.218      12
   3  -48.58028     70.062             0         0.001      14

VASP's OSZICAR for Sn, on the final 9×9×9 k-mesh:
       N       E                     dE             d eps       ncg     rms          rms(c)
DAV:   1    -0.485970211314E+02   -0.48597E+02   -0.60300E-01  2976   0.164E+01    0.584E-01
DAV:   2    -0.486042666966E+02   -0.72456E-02   -0.38818E-02  3168   0.290E+00    0.401E-01
DAV:   3    -0.486097991851E+02   -0.55325E-02   -0.14732E-02  2928   0.149E+00    0.181E-01
DAV:   4    -0.486102419720E+02   -0.44279E-03   -0.28128E-03  2960   0.611E-01    0.309E-02
DAV:   5    -0.486102638534E+02   -0.21881E-04   -0.28416E-04  3456   0.176E-01    0.381E-02
DAV:   6    -0.486102612181E+02    0.26353E-05   -0.11530E-06  2976   0.160E-02    0.360E-02
DAV:   7    -0.486102214446E+02    0.39773E-04   -0.11948E-05  2960   0.109E-01    0.552E-03
DAV:   8    -0.486102307682E+02   -0.93236E-05   -0.28069E-06  3120   0.652E-02    0.463E-03
DAV:   9    -0.486102284939E+02    0.22743E-05   -0.89901E-08  2064   0.985E-03    0.262E-03
DAV:  10    -0.486102291471E+02   -0.65319E-06   -0.61877E-08  1952   0.871E-03    0.159E-03
DAV:  11    -0.486102281164E+02    0.10307E-05   -0.21577E-08  1872   0.566E-03    0.164E-04
DAV:  12    -0.486102280390E+02    0.77396E-07   -0.12748E-08  1824   0.137E-03
   1 F= -.48610228E+02 E0= -.48609965E+02  d E =-.526830E-03
